# The study of self-trapping for S1: Ca2Sn5I2O6

Its other runs
| Program | Run | Functional | Cutoff or basis | Atoms | k-mesh | Energy (eV) | Levels round the gap (eV) |
| --- | --- | --- | --- | --- | --- | --- | --- |
| VASP | supercell | pbesol | 300 eV | 60 | one point | −338.85863 | 2.369 2.459 4.438 4.452 |
| VASP | supercell | r2scan+rvv10 | 420 eV | 60 | one point | −978.57149 | 3.175 3.266 5.468 5.479 |
| VASP | supercell distorted for a carrier | pbesol | 300 eV | 60 | one point | −338.41013 | 2.355 2.981 4.375 4.566 |
| VASP | supercell distorted for a carrier | pbesol | 300 eV | 60 | one point | −338.49394 | 2.442 2.939 4.342 4.516 |
| VASP | supercell distorted for a carrier | pbesol | 300 eV | 60 | one point | −338.77969 | 2.418 2.521 4.471 4.509 |
| VASP | supercell distorted for a carrier | pbesol | 300 eV | 60 | one point | −338.59119 | 2.354 2.819 4.392 4.557 |
| VASP | supercell distorted for a carrier | pbesol | 300 eV | 60 | one point | −338.55690 | 2.353 2.852 4.395 4.555 |
| VASP | supercell distorted for a carrier | pbesol | 300 eV | 60 | one point | −338.75265 | 2.392 2.534 4.447 4.537 |
| VASP | supercell distorted for a carrier | pbesol | 300 eV | 60 | one point | −338.44677 | 2.366 2.946 4.375 4.569 |
| VASP | supercell distorted for a carrier | r2scan+rvv10 | 420 eV | 60 | one point | −978.20628 | 3.238 3.733 5.383 5.568 |
| VASP | supercell distorted for a carrier | r2scan+rvv10 | 420 eV | 60 | one point | −978.27213 | 3.159 3.668 5.411 5.615 |
| VASP | supercell | pbesol | 300 eV | 60 | one point | −338.85854 | 2.368 2.457 4.425 4.444 |
| VASP | supercell | pbesol | 300 eV | 60 | one point | −338.85731 | 2.369 2.458 4.428 4.444 |
